# A shear to the peak of the stress for S2: Ga2Sb5F21

Its self-consistent runs. A gap that is reported also takes in k-points off these meshes
| Program | Functional | Cutoff (eV) | Cell | Å³/atom | k-points | Energy (eV) | Band edges on its mesh (eV) | Pressure (GPa) | Largest force (eV/Å) |
| --- | --- | --- | --- | --- | --- | --- | --- | --- | --- |
| Our DFT code | r2scan+rvv10 | 500 | Ga2Sb5F21 | 14.292 | 26 | −57072.74438 | 3.3078 8.3864 | −0.220 | 0.0009 |
| Our DFT code | r2scan+rvv10 | 500 | Ga2Sb5F21 | 14.435 | 26 | −57072.73443 | 3.1632 8.2567 | −0.491 | 0.0017 |
| Our DFT code | r2scan+rvv10 | 500 | Ga2Sb5F21 | 14.435 | 26 | −57072.73555 | 3.1692 8.2614 | −0.469 | 0.0012 |
| Our DFT code | r2scan+rvv10 | 500 | Ga2Sb5F21 | 14.435 | 26 | −57072.72942 | 3.1645 8.2405 | −0.531 | 0.0016 |
| Our DFT code | r2scan+rvv10 | 500 | Ga2Sb5F21 | 14.292 | 26 | −57072.74425 | 3.2946 8.3902 | −0.231 | 0.0007 |
| Our DFT code | r2scan+rvv10 | 500 | Ga2Sb5F21 | 14.292 | 26 | −57072.73868 | 3.3094 8.3909 | −0.198 | 0.0019 |
| Our DFT code | r2scan+rvv10 | 500 | Ga2Sb5F21 | 14.168 | 26 | −57072.74817 | 3.4241 8.5035 | 0.013 | 0.0021 |
| Our DFT code | r2scan+rvv10 | 500 | Ga2Sb5F21 | 14.174 | 26 | −57072.74818 | 3.4183 8.4982 | −0.001 | 0.0019 |
| Our DFT code | r2scan+rvv10 | 500 | Ga2Sb5F21 | 13.821 | 26 | −57072.69507 | 3.7597 8.8390 | 0.677 | 0.0015 |
| Our DFT code | r2scan+rvv10 | 500 | Ga2Sb5F21 | 14.305 | 26 | −57072.72486 | 3.2819 8.3833 | −0.275 | 0.0019 |
| Our DFT code | r2scan+rvv10 | 500 | Ga2Sb5F21 | 14.189 | 26 | −57072.72893 | 3.3932 8.4932 | −0.052 | 0.0017 |
| Our DFT code | r2scan+rvv10 | 500 | Ga2Sb5F21 | 14.167 | 26 | −57072.72904 | 3.4165 8.5160 | 0.001 | 0.0017 |
| Our DFT code | r2scan+rvv10 | 500 | Ga2Sb5F21 | 14.154 | 26 | −57072.66943 | 3.4391 8.5315 | 0.030 | 0.0012 |
| Our DFT code | r2scan+rvv10 | 500 | Ga2Sb5F21 | 14.166 | 26 | −57072.66951 | 3.4240 8.5194 | 0.000 | 0.0019 |
| Our DFT code | r2scan+rvv10 | 500 | Ga2Sb5F21 | 14.167 | 26 | −57072.66954 | 3.4228 8.5191 | −0.001 | 0.0016 |
| Our DFT code | r2scan+rvv10 | 500 | Ga2Sb5F21 | 14.163 | 26 | −57072.56542 | 3.4821 8.4888 | 0.013 | 0.0019 |
| Our DFT code | r2scan+rvv10 | 500 | Ga2Sb5F21 | 14.166 | 26 | −57072.56515 | 3.4754 8.4836 | 0.001 | 0.0011 |
| Our DFT code | r2scan+rvv10 | 500 | Ga2Sb5F21 | 14.162 | 26 | −57072.40593 | 3.5245 8.4111 | 0.013 | 0.0006 |
| Our DFT code | r2scan+rvv10 | 500 | Ga2Sb5F21 | 14.168 | 26 | −57072.40609 | 3.5200 8.4044 | 0.013 | 0.0020 |
| Our DFT code | r2scan+rvv10 | 500 | Ga2Sb5F21 | 14.173 | 26 | −57072.40628 | 3.5142 8.3992 | −0.003 | 0.0019 |
| Our DFT code | r2scan+rvv10 | 500 | Ga2Sb5F21 | 14.176 | 26 | −57072.19016 | 3.4963 8.3163 | 0.087 | 0.0016 |
| Our DFT code | r2scan+rvv10 | 500 | Ga2Sb5F21 | 14.229 | 26 | −57072.19741 | 3.4465 8.2863 | 0.032 | 0.0023 |
| Our DFT code | r2scan+rvv10 | 500 | Ga2Sb5F21 | 14.272 | 26 | −57072.20373 | 3.4045 8.2632 | −0.033 | 0.0019 |
| Our DFT code | r2scan+rvv10 | 500 | Ga2Sb5F21 | 14.265 | 26 | −57072.20279 | 3.4052 8.2719 | −0.033 | 0.0020 |
| Our DFT code | r2scan+rvv10 | 500 | Ga2Sb5F21 | 14.246 | 26 | −57072.20269 | 3.4220 8.2898 | 0.006 | 0.0016 |
| Our DFT code | r2scan+rvv10 | 500 | Ga2Sb5F21 | 14.307 | 26 | −57071.93017 | 3.3659 8.1609 | −0.183 | 0.0020 |
| Our DFT code | r2scan+rvv10 | 500 | Ga2Sb5F21 | 14.247 | 26 | −57071.94125 | 3.4457 8.2032 | 0.003 | 0.0017 |
| Our DFT code | r2scan+rvv10 | 500 | Ga2Sb5F21 | 14.255 | 26 | −57071.94418 | 3.4412 8.1970 | −0.003 | 0.0023 |
| Our DFT code | r2scan+rvv10 | 500 | Ga2Sb5F21 | 14.259 | 26 | −57071.64836 | 3.4150 8.1194 | 0.147 | 0.0007 |
| Our DFT code | r2scan+rvv10 | 500 | Ga2Sb5F21 | 14.338 | 26 | −57071.66338 | 3.3564 8.0510 | 0.053 | 0.0009 |
| Our DFT code | r2scan+rvv10 | 500 | Ga2Sb5F21 | 14.376 | 26 | −57071.66679 | 3.3276 8.0125 | 0.006 | 0.0021 |
| Our DFT code | r2scan+rvv10 | 500 | Ga2Sb5F21 | 14.384 | 26 | −57071.66667 | 3.3228 8.0030 | 0.001 | 0.0018 |
| Our DFT code | r2scan+rvv10 | 500 | Ga2Sb5F21 | 14.511 | 26 | −57071.41171 | 3.1661 7.8282 | 0.035 | 0.0020 |
| Our DFT code | r2scan+rvv10 | 500 | Ga2Sb5F21 | 14.582 | 26 | −57071.41876 | 3.1307 7.7790 | 0.032 | 0.0012 |
| Our DFT code | r2scan+rvv10 | 500 | Ga2Sb5F21 | 14.625 | 26 | −57071.42041 | 3.1150 7.7571 | 0.033 | 0.0015 |
| Our DFT code | r2scan+rvv10 | 500 | Ga2Sb5F21 | 14.797 | 26 | −57071.43214 | 3.0195 7.6590 | 0.110 | 0.0022 |
| Our DFT code | r2scan+rvv10 | 500 | Ga2Sb5F21 | 14.971 | 26 | −57072.05317 | 2.7288 7.7820 | −0.523 | 0.0011 |
| Our DFT code | r2scan+rvv10 | 500 | Ga2Sb5F21 | 14.822 | 26 | −57072.14313 | 2.8890 7.8468 | −0.326 | 0.0013 |
| Our DFT code | r2scan+rvv10 | 500 | Ga2Sb5F21 | 14.506 | 26 | −57072.19474 | 3.1840 8.0851 | 0.124 | 0.0010 |
| Our DFT code | r2scan+rvv10 | 500 | Ga2Sb5F21 | 14.432 | 26 | −57072.20774 | 3.2215 8.1665 | 0.162 | 0.0016 |
| Our DFT code | r2scan+rvv10 | 500 | Ga2Sb5F21 | 14.457 | 26 | −57072.21211 | 3.1714 8.1719 | 0.050 | 0.0007 |
| Our DFT code | r2scan+rvv10 | 500 | Ga2Sb5F21 | 14.481 | 26 | −57072.21396 | 3.1538 8.1552 | 0.012 | 0.0016 |
| Our DFT code | r2scan+rvv10 | 500 | Ga2Sb5F21 | 14.489 | 26 | −57072.21487 | 3.1487 8.1496 | −0.000 | 0.0018 |
| Our DFT code | r2scan+rvv10 | 500 | Ga2Sb5F21 | 14.252 | 26 | −57072.08023 | 3.4331 8.2416 | −0.016 | 0.0021 |
| Our DFT code | r2scan+rvv10 | 500 | Ga2Sb5F21 | 14.241 | 26 | −57072.07923 | 3.4404 8.2515 | 0.001 | 0.0010 |
| Our DFT code | r2scan+rvv10 | 500 | Ga2Sb5F21 | 14.249 | 26 | −57072.01320 | 3.4416 8.2235 | −0.007 | 0.0024 |
